# A search for the voltage window for CoSbAuF10: YbTi6CoSbAuF36

Its self-consistent runs, the preliminary ones and those for corrections included. Energies and band edges depend on the cutoff and k-points, and different programs and functionals share no zero
| Program | Functional | Cutoff (eV) | Cell | Å³/atom | k-points | Energy (eV) | Pressure (GPa) | Largest force (eV/Å) |
| --- | --- | --- | --- | --- | --- | --- | --- | --- |
| VASP | r2scan+rvv10 (spin) | 500 | Au6F16 | 15.320 | 10 | −366.03844 |  | 0.1530 |
| VASP | r2scan+rvv10 (spin) | 600 | Au6F16 | 13.992 | 7 | −366.25218 | 0.028 | 0.0167 |
| VASP | r2scan+rvv10 | 500 | Au6F16 | 13.992 | 10 | −365.65465 |  | 0.1346 |
| VASP | r2scan+rvv10 (spin) | 500 | Au6F16 | 13.992 | 10 | −366.29552 |  | 0.0313 |
| VASP | r2scan+rvv10 (spin) | 500 | Au6F16 | 13.992 | 10 | −366.29472 |  | 0.0306 |
| VASP | r2scan+rvv10 (spin) | 600 | Au6F16 | 13.992 | 28 | −366.25680 | 0.025 | 0.0154 |
| VASP | r2scan+rvv10 (spin) | 500 | Co2F6 | 10.287 | 13 | −61.10685 |  | 0.7741 |
| VASP | r2scan+rvv10 (spin) | 600 | Co2F6 | 11.210 | 16 | −61.63579 | 0.142 | 0.0008 |
| VASP | r2scan+rvv10 | 500 | Co2F6 | 11.210 | 24 | −61.06197 |  | 0.6128 |
| VASP | r2scan+rvv10 (spin) | 500 | Co2F6 | 11.210 | 24 | −61.56758 |  | 0.0116 |
| VASP | r2scan+rvv10 (spin) | 500 | Co2F6 | 11.210 | 24 | −61.91886 |  | 0.1611 |
| VASP | r2scan+rvv10 (spin) | 500 | Co4F12 | 11.210 | 36 | −123.69298 |  | 0.2396 |
| VASP | r2scan+rvv10 (spin) | 500 | Co2F6 | 11.210 | 28 | −61.56786 |  | 0.0138 |
| VASP | r2scan+rvv10 (spin) | 500 | Co4F12 | 11.210 | 12 | −123.51004 |  | 0.1700 |
| VASP | r2scan+rvv10 (spin) | 500 | Co4F12 | 11.210 | 36 | −123.82181 |  | 0.6486 |
| VASP | r2scan+rvv10 (spin) | 500 | Co4F12 | 11.210 | 31 | −123.52092 |  | 0.2046 |
| VASP | r2scan+rvv10 (spin) | 600 | Co4F12 | 11.358 | 12 | −124.18813 | −0.040 | 0.0097 |
| VASP | r2scan+rvv10 (spin) | 500 | Au1Sb2F12 | 15.112 | 13 | −166.06943 |  | 0.4654 |
| VASP | r2scan+rvv10 (spin) | 600 | Au1Sb2F12 | 13.993 | 10 | −166.13800 | −0.001 | 0.0201 |
| VASP | r2scan+rvv10 (spin) | 600 | Au1Sb2F12 | 13.935 | 10 | −166.13960 | −0.002 | 0.0061 |
| VASP | r2scan+rvv10 | 500 | Au1Sb2F12 | 13.935 | 13 | −165.80093 |  | 0.0936 |
| VASP | r2scan+rvv10 (spin) | 500 | Au1Sb2F12 | 13.935 | 13 | −166.16990 |  | 0.0189 |
| VASP | r2scan+rvv10 (spin) | 500 | Au2Sb4F24 | 13.935 | 8 | −332.33979 |  | 0.0281 |
| VASP | r2scan+rvv10 (spin) | 500 | Au1Sb2F12 | 13.935 | 14 | −166.17157 |  | 0.0208 |
| VASP | r2scan+rvv10 (spin) | 600 | Au1Sb2F12 | 13.935 | 56 | −166.13965 | −0.010 | 0.0067 |
| VASP | r2scan+rvv10 (spin) | 500 | Au1Sb2F12 | 15.112 | 38 | −166.06784 |  | 0.4656 |
| VASP | r2scan+rvv10 (spin) | 500 | Au2Sb4F24 | 15.112 | 22 | −332.15714 |  | 0.4571 |
| VASP | r2scan+rvv10 (spin) | 500 | Au1Sb2F12 | 15.112 | 42 | −166.06993 |  | 0.4661 |
| VASP | r2scan+rvv10 (spin) | 600 | Au2Sb4F24 | 13.914 | 7 | −332.27959 | 0.099 | 0.0185 |
| VASP | r2scan+rvv10 (spin) | 600 | Au2Sb4F24 | 14.029 | 7 | −332.28091 | 0.001 | 0.0123 |
| VASP | r2scan+rvv10 (spin) | 500 | Li1Sb1F6 | 12.727 | 14 | −68.33746 |  | 0.0901 |
| VASP | r2scan+rvv10 | 600 | Li1Sb1F6 | 12.079 | 6 | −68.34957 | 0.018 | 0.0062 |
| VASP | r2scan+rvv10 | 600 | Li1Sb1F6 | 12.079 | 40 | −68.35057 | −0.015 | 0.0067 |
| VASP | r2scan+rvv10 (spin) | 500 | Co2Au2F10 | 13.916 | 12 | −177.94145 |  | 0.2127 |
| VASP | r2scan+rvv10 (spin) | 600 | Co2Au2F10 | 13.453 | 12 | −178.05960 | −0.029 | 0.0089 |
| VASP | r2scan+rvv10 (spin) | 600 | Co2Au2F10 | 13.453 | 44 | −178.05974 | −0.073 | 0.0098 |
| VASP | r2scan+rvv10 | 500 | Co2Au2F10 | 13.453 | 16 | −175.53897 |  | 1.4821 |
| VASP | r2scan+rvv10 (spin) | 500 | Co2Au2F10 | 13.453 | 16 | −178.02677 |  | 0.0176 |
| VASP | r2scan+rvv10 (spin) | 500 | Co2Au2F10 | 13.453 | 16 | −178.06386 |  | 0.0590 |
| VASP | r2scan+rvv10 (spin) | 500 | Co4Au4F20 | 13.453 | 14 | −355.94798 |  | 0.0635 |
| VASP | r2scan+rvv10 (spin) | 500 | Co2Au2F10 | 13.453 | 17 | −178.02418 |  | 0.0168 |
| VASP | r2scan+rvv10 (spin) | 500 | Co4Au4F20 | 13.453 | 11 | −356.03799 |  | 0.0297 |
| VASP | r2scan+rvv10 | 600 | Co2Au2F10 | 12.274 | 12 | −176.83441 | 0.013 | 0.0183 |
| VASP | r2scan+rvv10 | 600 | Co2Au2F10 | 12.300 | 16 | −176.83693 | −0.029 | 0.0101 |
| VASP | r2scan+rvv10 (spin) | 600 | Co2Au2F10 | 13.453 | 33 | −178.09755 | −0.119 | 0.0430 |
| VASP | r2scan+rvv10 | 600 | Co2Au2F10 | 12.300 | 86 | −176.83688 | −0.037 | 0.0028 |
| VASP | r2scan+rvv10 (spin) | 500 | Co2F6 | 10.530 | 21 | −61.40632 |  | 0.8334 |
| VASP | r2scan+rvv10 (spin) | 600 | Co2F6 | 11.255 | 30 | −61.86498 | −0.034 | 0.0102 |
| VASP | r2scan+rvv10 (spin) | 600 | Co2F6 | 11.225 | 21 | −61.86743 | 0.019 | 0.0049 |
| VASP | r2scan+rvv10 (spin) | 600 | Co2F6 | 11.225 | 86 | −61.86721 | −0.071 | 0.0040 |
| VASP | r2scan+rvv10 | 500 | Co2F6 | 11.225 | 33 | −60.98869 |  | 0.6859 |
| VASP | r2scan+rvv10 (spin) | 500 | Co2F6 | 11.225 | 33 | −61.80123 |  | 0.0095 |
| VASP | r2scan+rvv10 (spin) | 500 | Co2F6 | 11.225 | 33 | −62.06688 |  | 0.2003 |
| VASP | r2scan+rvv10 (spin) | 500 | Co4F12 | 11.225 | 22 | −123.79475 |  | 0.1609 |
| VASP | r2scan+rvv10 (spin) | 500 | Co2F6 | 11.225 | 37 | −61.79838 |  | 0.0096 |
| VASP | r2scan+rvv10 (spin) | 500 | Co4F12 | 11.225 | 22 | −123.98821 |  | 0.3274 |
| VASP | r2scan+rvv10 (spin) | 500 | Co4F12 | 11.225 | 21 | −123.89873 |  | 0.1688 |
| VASP | r2scan+rvv10 (spin) | 500 | Co2F6 | 11.225 | 39 | −61.80080 |  | 0.0112 |
| VASP | r2scan+rvv10 (spin) | 500 | Co4F12 | 11.225 | 18 | −123.90105 |  | 0.1589 |
| VASP | r2scan+rvv10 (spin) | 600 | Co2F6 | 11.397 | 13 | −62.15255 | −0.124 | 0.0055 |
| VASP | r2scan+rvv10 | 600 | Co2F6 | 9.698 | 21 | −61.73278 | 0.004 | 0.0147 |
